# A search for the full decomposition for S267: BaEuZnBr6

Its self-consistent runs, the preliminary ones and those for corrections included. Energies and band edges depend on the cutoff and k-points, and different programs and functionals share no zero
| Program | Functional | Cutoff (eV) | Cell | Å³/atom | k-points | Energy (eV) | Pressure (GPa) | Largest force (eV/Å) |
| --- | --- | --- | --- | --- | --- | --- | --- | --- |
| VASP | r2scan+rvv10 (spin) | 500 | Ba4Br8 | 34.482 | 6 | −244.60674 |  | 0.0300 |
| VASP | r2scan+rvv10 | 600 | Ba4Br8 | 33.642 | 6 | −244.63728 | 0.013 | 0.0061 |
| VASP | r2scan+rvv10 | 600 | Ba4Br8 | 33.642 | 16 | −244.64336 | 0.026 | 0.0075 |
| VASP | r2scan+rvv10 (spin) | 500 | Eu8Br16 | 32.892 | 5 | −575.89400 |  | 0.0351 |
| VASP | r2scan+rvv10 (spin) | 600 | Eu8Br16 | 31.747 | 5 | −576.12667 | 0.029 | 0.0188 |
| VASP | r2scan+rvv10 (spin) | 500 | Eu8Br16 | 31.747 | 5 | −575.94021 |  | 0.0166 |
| VASP | r2scan+rvv10 (spin) | 500 | Eu8Br16 | 31.747 | 5 | −575.97480 |  | 0.0175 |
| VASP | r2scan+rvv10 (spin) | 500 | Eu8Br16 | 31.747 | 5 | −575.94201 |  | 0.0179 |
| VASP | r2scan+rvv10 (spin) | 500 | Eu8Br16 | 31.747 | 5 | −575.94443 |  | 0.0177 |
| VASP | r2scan+rvv10 (spin) | 500 | Eu8Br16 | 31.747 | 5 | −575.94286 |  | 0.0166 |
| VASP | r2scan+rvv10 (spin) | 600 | Eu8Br16 | 31.747 | 12 | −576.12794 | −0.003 | 0.0186 |
| VASP | r2scan+rvv10 (spin) | 500 | Zn16Br32 | 32.265 | 3 | −602.11630 |  | 0.0382 |
| VASP | r2scan+rvv10 | 600 | Zn16Br32 | 28.882 | 3 | −602.57816 | −0.003 | 0.0070 |
| VASP | r2scan+rvv10 | 600 | Zn16Br32 | 28.882 | 5 | −602.65018 | −0.055 | 0.0078 |
| VASP | r2scan+rvv10 (spin) | 500 | Eu4Br8 | 33.981 | 6 | −287.91172 |  | 0.0349 |
| VASP | r2scan+rvv10 (spin) | 600 | Eu4Br8 | 32.757 | 6 | −288.01059 | 0.040 | 0.0158 |
| VASP | r2scan+rvv10 (spin) | 500 | Eu4Br8 | 32.757 | 6 | −287.94440 |  | 0.0161 |
| VASP | r2scan+rvv10 (spin) | 500 | Eu4Br8 | 32.757 | 6 | −287.95065 |  | 0.0157 |
| VASP | r2scan+rvv10 (spin) | 500 | Eu4Br8 | 32.757 | 6 | −287.93960 |  | 0.0155 |
| VASP | r2scan+rvv10 (spin) | 500 | Eu4Br8 | 32.757 | 6 | −287.93954 |  | 0.0162 |
| VASP | r2scan+rvv10 (spin) | 500 | Eu8Br16 | 32.757 | 5 | −575.87692 |  | 0.0151 |
| VASP | r2scan+rvv10 (spin) | 500 | Eu4Br8 | 32.757 | 8 | −287.95217 |  | 0.0156 |
| VASP | r2scan+rvv10 (spin) | 500 | Eu8Br16 | 32.757 | 5 | −575.87026 |  | 0.0140 |
| VASP | r2scan+rvv10 (spin) | 500 | Eu4Br8 | 32.757 | 8 | −287.94984 |  | 0.0155 |
| VASP | r2scan+rvv10 (spin) | 600 | Eu4Br8 | 32.757 | 16 | −288.02961 | 0.004 | 0.0125 |
| VASP | r2scan+rvv10 (spin) | 500 | Ba4Zn4Br16 | 33.444 | 5 | −395.18723 |  | 0.0724 |
| VASP | r2scan+rvv10 | 600 | Ba4Zn4Br16 | 32.466 | 5 | −395.26262 | 0.011 | 0.0147 |
| VASP | r2scan+rvv10 | 600 | Ba4Zn4Br16 | 32.466 | 12 | −395.26318 | 0.044 | 0.0153 |
| VASP | r2scan+rvv10 (spin) | 500 | Eu1Ba5 | 60.412 | 6 | −175.56017 |  | 0.1142 |
| VASP | r2scan+rvv10 (spin) | 600 | Eu1Ba5 | 60.916 | 8 | −175.69804 | 0.029 | 0.0035 |
| VASP | r2scan+rvv10 (spin) | 500 | Eu2Ba10 | 60.916 | 18 | −351.00680 |  | 0.1058 |
| VASP | r2scan+rvv10 (spin) | 500 | Eu1Ba5 | 60.916 | 27 | −175.63000 |  | 0.0499 |
| VASP | r2scan+rvv10 (spin) | 500 | Eu1Ba5 | 60.916 | 21 | −175.62583 |  | 0.0424 |
| VASP | r2scan+rvv10 (spin) | 500 | Eu2Ba10 | 60.916 | 15 | −350.96072 |  | 0.0956 |
| VASP | r2scan+rvv10 (spin) | 500 | Eu2Ba10 | 60.916 | 18 | −351.22251 |  | 0.0544 |
| VASP | r2scan+rvv10 (spin) | 500 | Eu1Ba5 | 60.916 | 28 | −175.61884 |  | 0.0365 |
| VASP | r2scan+rvv10 (spin) | 600 | Eu1Ba5 | 60.916 | 33 | −175.64650 | −0.024 | 0.0416 |
| VASP | r2scan+rvv10 (spin) | 500 | Ba2Zn1 | 42.892 | 12 | −63.62391 |  | 0.0739 |
| VASP | r2scan+rvv10 (spin) | 600 | Ba2Zn1 | 42.448 | 12 | −63.60704 | 0.010 | 0.0031 |
| VASP | r2scan+rvv10 | 500 | Ba2Zn1 | 42.448 | 30 | −63.62953 |  | 0.0002 |
| VASP | r2scan+rvv10 (spin) | 500 | Ba2Zn1 | 42.448 | 30 | −63.62986 |  | 0.0008 |
| VASP | r2scan+rvv10 (spin) | 600 | Ba2Zn1 | 42.448 | 100 | −63.63274 | 0.019 | 0.0101 |
| VASP | r2scan+rvv10 (spin) | 600 | Ba2Zn1 | 42.448 | 100 | −63.63273 | 0.021 | 0.0100 |
| VASP | r2scan+rvv10 (spin) | 500 | Eu1Zn1 | 26.182 | 10 | −47.98168 |  | 0.0000 |
| VASP | r2scan+rvv10 (spin) | 600 | Eu1Zn1 | 25.291 | 28 | −47.98258 | −0.094 | 0.0000 |
| VASP | r2scan+rvv10 (spin) | 500 | Eu2Zn2 | 25.291 | 22 | −95.92328 |  | 0.0000 |
| VASP | r2scan+rvv10 (spin) | 500 | Eu1Zn1 | 25.291 | 44 | −47.97206 |  | 0.0000 |
| VASP | r2scan+rvv10 (spin) | 500 | Eu2Zn2 | 25.291 | 56 | −95.95428 |  | 0.0000 |
| VASP | r2scan+rvv10 (spin) | 500 | Eu2Zn2 | 25.291 | 58 | −96.07810 |  | 0.0000 |
| VASP | r2scan+rvv10 (spin) | 600 | Eu2Zn2 | 25.291 | 117 | −96.10975 | −0.442 | 0.0000 |
